# Phonons of LuBr3 in DFT: LuTa3SeBr22

Calculated with VASP (r²SCAN+rVV10) and phonopy.

## The displacements

| Run | Atom | Displacement (Å) | Energy above the undisplaced cell (meV) | Restoring force over displacement (eV/Å²) | Electronic steps |
| --- | --- | --- | --- | --- | --- |
| 1 | Br 1 | 0.0110 0.0114 −0.0122 | 1.28 | 5.853 | 20 |
| 2 | Br 1 | 0.0110 −0.0114 −0.0122 | 0.85 | 4.385 | 19 |
| 3 | Br 1 | −0.0136 0.0101 −0.0107 | 1.08 | 5.460 | 18 |
| 4 | Br 9 | 0.0110 0.0114 −0.0122 | 0.42 | 2.806 | 16 |
| 5 | Br 9 | −0.0136 0.0101 −0.0107 | 0.94 | 5.901 | 16 |
| 6 | Lu 25 | 0.0110 0.0114 −0.0122 | 1.89 | 9.103 | 18 |
| 7 | Lu 25 | −0.0136 0.0101 −0.0107 | 1.82 | 9.102 | 18 |
| 8 | Br 1 | −0.0110 −0.0114 0.0122 | 1.14 | 6.031 | 18 |
| 9 | Br 1 | −0.0110 0.0114 0.0122 | 0.98 | 4.565 | 17 |
| 10 | Br 1 | 0.0136 −0.0101 0.0107 | 1.21 | 5.791 | 17 |
| 11 | Br 9 | −0.0110 −0.0114 0.0122 | 0.73 | 2.760 | 18 |
| 12 | Br 9 | 0.0136 −0.0101 0.0107 | 1.38 | 5.572 | 15 |
| 13 | Lu 25 | −0.0110 −0.0114 0.0122 | 1.89 | 8.965 | 17 |
| 14 | Lu 25 | 0.0136 −0.0101 0.0107 | 1.82 | 9.110 | 18 |

## The run that the report quotes

```
DAV:  12    -0.678011104716E+03   -0.42170E-04   -0.12155E-04   472   0.129E-01    0.602E-03
DAV:  13    -0.678011107453E+03   -0.27367E-05   -0.83237E-05   424   0.447E-02    0.976E-03
DAV:  14    -0.678011109498E+03   -0.20454E-05   -0.96458E-06   296   0.390E-02    0.560E-03
DAV:  15    -0.678011106352E+03    0.31463E-05   -0.61306E-06   296   0.247E-02    0.371E-03
DAV:  16    -0.678011100924E+03    0.54279E-05   -0.26990E-06   296   0.202E-02    0.249E-03
DAV:  17    -0.678011099563E+03    0.13610E-05   -0.69977E-07   264   0.150E-02    0.188E-03
DAV:  18    -0.678011100251E+03   -0.68851E-06   -0.68997E-06   360   0.110E-02
   1 F= -.67801110E+03 E0= -.67801110E+03  d E =-.267235E-45
```

```
  FREE ENERGIE OF THE ION-ELECTRON SYSTEM (eV)
  ---------------------------------------------------
  free  energy   TOTEN  =      -678.01110025 eV

  energy  without entropy=     -678.01110025  energy(sigma->0) =     -678.01110025
 POSITION                                       TOTAL-FORCE (eV/Angst)
 -----------------------------------------------------------------------------------
      3.38933      3.89889    -14.28314        -0.006608     -0.012751      0.003373
      1.09347      3.89889     -7.92202        -0.005391     -0.012309      0.006486
      4.55249     -2.08351     -7.91890        -0.007707     -0.011859      0.006167
     -5.82457      3.89889     -7.92824        -0.030551      0.040406     -0.045120
     -2.36555      2.08351     -7.92513        -0.022536      0.014840      0.013197
      6.84835      2.08351    -14.28003        -0.007701      0.012009      0.006245
      4.55249      2.08351     -7.91890        -0.002469      0.012972      0.005283
     -0.06969      2.08351    -14.28625        -0.010896      0.007681      0.002641
     -1.30664      0.00000    -11.13698        -0.009458     -0.004666     -0.027710
      2.15238      5.98240    -11.13387        -0.043347      0.035498     -0.074471
      5.61140      0.00000    -11.13076        -0.009196      0.001524     -0.024773
      3.31554      0.00000     -4.76963        -0.008446     -0.000331     -0.023870
      1.27620     -0.00000     -7.95262         0.011600      0.000275      0.026945
      4.73522      5.98239     -7.94950         0.013002     -0.004895      0.027085
      0.11304      5.98239    -14.31685        -0.003474     -0.003595      0.007151
     -2.18282      5.98239     -7.95573         0.009754      0.001600      0.023793
     -3.41978      3.89889     -4.80646        -0.000999     -0.021653     -0.019416
      5.79413      3.89889    -11.16136         0.009450     -0.009997     -0.004285
      3.49826      3.89889     -4.80023         0.013787     -0.010018     -0.007021
     -1.12391      3.89889    -11.16758         0.004657     -0.013909     -0.007328
      2.33511      2.08351    -11.16447         0.009042      0.008689     -0.006679
      0.03924      2.08351     -4.80335         0.011231      0.010651     -0.006013
      9.25315      2.08351    -11.15824         0.007522      0.010132     -0.004448
     -1.12391      8.06590    -11.16758        -0.008090      0.015509     -0.000552
      1.11913      7.98356    -12.73607         0.128671     -0.093775      0.088649
      4.59173      1.99111    -12.72225        -0.003043     -0.000935     -0.000037
      2.29587      1.99111     -6.36112        -0.008897      0.002959     -0.001612
      5.75489     -3.99129     -6.35801         0.000962      0.004717     -0.000024
      1.13271      3.99129    -12.72536         0.015932      0.020249      0.025244
     -1.16315      3.99129     -6.36424        -0.008326     -0.008518      0.001453
      2.29587     -1.99111     -6.36112        -0.004685     -0.002786     -0.004306
      5.75489      3.99129     -6.35801        -0.033791      0.012289      0.013957
 -----------------------------------------------------------------------------------
    total drift:                               -0.000740     -0.000128     -0.000075
```

## Frequencies at the wave vectors that the supercell holds, in THz

(0.500, 0.500, 0.500): 0.80 0.96 1.14 1.56 1.63 1.66 1.88 1.91 1.91 1.99 2.50 2.66 3.98 4.09 4.34 4.34 4.47 4.92 4.93 4.97 4.98 5.47 5.50 5.54

(0.250, 0.250, 0.250): 1.00 1.01 1.20 1.29 1.46 1.68 1.76 1.81 2.01 2.33 2.50 2.73 3.96 4.10 4.18 4.34 4.43 4.84 4.89 4.96 4.97 5.61 5.62 5.72

Further known sources of error: the mesh of k-points or wave vectors.
